# Carrier masses: GdTlSnS4, polymorph S16

The nominal charges in GdTlSnS4 are Gd +3, Tl +1, Sn +4 and S -2.

Conditions
Spin–orbit coupling is left out, though it's strong in the open f shell of Gd. So the moments are of spin alone, and wherever f states carry the current these values may be off by far more than their error bars.

Band edges (VASP, r²SCAN+U without spin–orbit coupling; interpolated by BoltzTraP2)
| State | Share that it stands for at 300 K | k-points | Valence top (eV) | Conduction bottom (eV) | Gap (eV) | Fit's miss at held-out points (meV) |
| --- | --- | --- | --- | --- | --- | --- |
| S16 | 1.00 | 257 | 4.033 | 5.216 | 1.183 | 1.4 |

Spins
U − J is 4.9 eV on Gd f, as fixed by linear response in this compound. The moments were started parallel, which needn't be the lowest order, and the cell ended with 28.0 μB. That state is kept at every temperature. That parts the two spins' edges by 29 meV for holes and 39 meV for electrons. Once heat disorders the moments both spins would count alike, which can double a band's effective density of states and add up to (k/e) ln 2 to the size of its Seebeck coefficient.

Effective masses at 300 K and a net doping of 10¹⁷ per cm³, in mₑ (BoltzTraP2; the conductivity mass is the harmonic mean of three perpendicular axes; k and [u v w], a lattice direction within 8°, refer to the cell that was run, which may be oblique and unlike the conventional one, and directions in round brackets are Cartesian in its frame; ± is the largest change with a tenth of the k-points left out)
| State | Carriers | Edge at k | Valleys there, with spin | Band's width (eV) | Conductivity mass | Lightest | Heaviest | Density-of-states mass |
| --- | --- | --- | --- | --- | --- | --- | --- | --- |
| S16 | holes | (0.05, 0, 0), in a valley that is flat to 4 meV as far as (0, 0, 0) | 1 | 0.52 | 2.70 ± 0.05 | 1.7 along [0 0 1] | 19 along [0 1 0] | 3.3 |
| S16 | electrons | (0, 0, 0) | 1 | 0.99 | 0.526 ± 0.001 | 0.24 along [1 0 0] | 3.9 along [0 0 1] | 0.55 |

The undoped crystal, with the gap for atoms at rest as these bands have it
| State | T (K) | Gap (eV) | N_c (per cm³) | N_v (per cm³) | Carriers of each kind (per cm³) |
| --- | --- | --- | --- | --- | --- |
| S16 | 300 | 1.18 | 1.0×10¹⁹ | 1.5×10²⁰ | 4.5×10⁹ |
| S16 | 600 | 1.18 | 4.5×10¹⁹ | 4.0×10²⁰ | 1.4×10¹⁵ |
| S16 | 900 | 1.18 | 1.1×10²⁰ | 7.1×10²⁰ | 1.3×10¹⁷ |

The doped crystal at 300 K with one time between collisions (none for a conductivity mass over 3, and no Hall factor across an axis with such a mass)
| State | Carriers | Hall factor at 10¹⁷, for a field along the lightest, middle and heaviest axes |
| --- | --- | --- |
| S16 | holes | none, none, 0.86 |
| S16 | electrons | none, none, 1.02 |

No mobility from the Boltzmann equation
For holes and electrons: Moments that heat has disordered would scatter the carriers and change their bands, which this calculation leaves out.

Wall time and hardware
VASP, r²SCAN+U, the density and the bands at 257 k-points, with their fit; 28 atoms; 9720 s on 60 CPUs (AMD EPYC)
BoltzTraP2, four fits of the bands with their transport sums; 28 atoms; 17 s on 4 CPUs (AMD EPYC)
BoltzTraP2, one fit with the sums for the Hall factor; 28 atoms; 12 s on 16 CPUs (AMD EPYC)
